# Inelastic neutron scattering: Zn3Ga8Co, polymorph S91

Zn3Ga8Co is treated as an alloy, with no charges.

Inelastic neutron scattering of polymorph S91: peaks of a powder's coherent one-phonon spectrum at 20 K, from the learned potential's phonons, averaged over Q from 2 to 10 1/Å
A peak is a bin, 0.43 meV wide, that stands over three combined standard errors above the dip between it and any higher one. The search starts after the first bin that lies wholly above 0.1 THz, and at most the ten highest are listed.
| Energy (meV) | THz | S (fm² per meV and atom) | Standard error of S over ten batches of directions |
| --- | --- | --- | --- |
| 6.6 | 1.60 | 0.4005 | ±0.0077 |
| 7.9 | 1.91 | 0.3505 | ±0.0086 |
| 10.1 | 2.43 | 0.3747 | ±0.0082 |
| 12.2 | 2.95 | 0.1995 | ±0.0042 |
| 14.3 | 3.47 | 0.1957 | ±0.0039 |
| 16.0 | 3.88 | 0.1964 | ±0.0067 |
| 17.8 | 4.29 | 0.1591 | ±0.0038 |
| 19.5 | 4.71 | 0.1495 | ±0.0031 |
| 20.3 | 4.92 | 0.1461 | ±0.0034 |
| 22.5 | 5.43 | 0.0966 | ±0.0040 |

Limits and warnings
The bars cover the sampling alone. Incoherent scattering, absorption, scattering by several phonons and the modes' widths are left out, as is which Q and E an instrument can reach.
In S91 45% of the rms force at 600 K isn't harmonic, so its values at that temperature and above are rough.

Wall time and hardware
The phonons, the pair distributions and the neutron spectra together, in the learned potential, for S91 (24 atoms in the cell): 12 s on one H100 and 20 CPU cores, both shared with up to five other calculations.
